# Thermal expansion and heat capacity: Fr5Hg, polymorph S555

Fr5Hg is treated as an alloy, with no charges.

Thermal expansion and heat capacity of polymorph S555, from harmonic phonons in PET-MAD
| T (K) | Heat capacity at a fixed cell (J/(K mol of atoms)) | Vibrational entropy (J/(K mol of atoms)) |
| --- | --- | --- |
| 50 | 21.90 | 25.98 |
| 100 | 24.02 | 42.04 |
| 150 | 24.46 | 51.88 |
| 200 | 24.62 | 58.94 |
| 250 | 24.69 | 64.45 |
| 300 | 24.74 | 68.95 |
| 350 | 24.76 | 72.77 |
| 400 | 24.78 | 76.08 |
| 450 | 24.79 | 79.00 |
| 500 | 24.79 | 81.61 |
| 600 | 24.80 | 86.13 |
| 700 | 24.81 | 89.95 |
| 800 | 24.81 | 93.27 |
| 900 | 24.82 | 96.19 |
| 1000 | 24.82 | 98.80 |

Limits and warnings
Polymorph S555's thermal expansion couldn't be calculated. To first order, warming to 300 K would strain it by 2.3% in the mean and 5.3% along one direction, and that theory is used only up to 1.7% and 3%. On the 14×14×6 mesh that gives the expansion, which can miss softer modes between its points, its lowest interpolated branch reaches 0.23i THz, and so soft a branch can make the strains from warming far too large.
For these phonons DFT's structure of S555 was relaxed afresh in PET-MAD, which changed it by 15.4% in volume and up to 0.57 Å in an atom's place. The phonons are those of the result, which can differ from the search's structure too.
With the force constants interpolated between the supercell's own wave vectors, S555 has imaginary modes down to 0.24i THz, which are left out of any sum that meets them. At q = (−2/19, 1/19, −5/19) in the primitive cell's reciprocal axes, interpolation gives 0.24i THz, and a supercell that holds that wave vector gives 0.22 THz. So that mode is an artefact of the interpolation.
In S555 64% of the rms force at 100 K isn't harmonic, so its values at that temperature and above are rough.
Values above room temperature assume that the phase survives. The electrons' heat capacity is left out.

Potential
The potential here is PET-MAD (pet-mad-s v1.6.0), an open one that learned r²SCAN and covers these elements. It has no spin–orbit coupling, and no bar covers that. Fr is given a mass of 223.02, and the heat and damage of radioactive decay are left out.

Wall time and hardware
The relaxation and the phonons at rest, under strain and at each volume, with their tests, in PET-MAD, for S555 (12 atoms in the cell): 169 s on 60 CPU cores, of which the potential used 20.
